# Local structure and the atoms' vibrations: Se4Si3Cl4, polymorph S6

The nominal charges in Se4Si3Cl4 are Se +4, Si -4 and Cl -1.

Local structure and the atoms' vibrations of polymorph S6: near contacts, from the learned potential's harmonic phonons
| Pair | Contacts in the primitive cell | Mean length (Å) | Static variance (Å²) | Thermal σ² at 20 K (Å²) | At 300 K | Range of lengths (Å) | Range of σ² at 300 K |
| --- | --- | --- | --- | --- | --- | --- | --- |
| Si–Cl | 8 | 2.015 | 0.0000 | 0.0018 | 0.0021 | 2.013 to 2.017 | 0.0021 to 0.0021 |
| Si–Se | 16 | 2.274 | 0.0000 | 0.0020 | 0.0028 | 2.268 to 2.278 | 0.0028 to 0.0029 |

The atoms' vibrations in S6, where β is the reduced partition function ratio for a nominal isotope one unit heavier than the element's mean mass
| Element | Kinetic energy at 300 K (meV) | Mean force constant (N/m) | 1000 ln β per mass unit at 300 K | At 600 K |
| --- | --- | --- | --- | --- |
| Si | 52.08 | 326 | 17.69 | 4.74 |
| Cl | 43.04 | 130 | 4.52 | 1.20 |
| Se | 41.20 | 158 | 1.17 | 0.30 |

Limits and warnings
The motion is harmonic, so the peaks are symmetric. These values have no error bar of their own. In a shaken cell the potential's harmonic forces are 1.02 times r²SCAN+rVV10's, and σ² goes as the inverse square root of that ratio when cold and as its inverse when hot.
With the force constants interpolated between the supercell's own wave vectors, S6 has imaginary modes down to 0.06i THz, which are left out of any sum that meets them. At q = (−1/31, −2/31, −3/31) in the conventional cell's reciprocal axes, interpolation gives 0.06i THz, and a supercell that holds that wave vector gives 0.12 THz. So that mode is an artefact of the interpolation.
In S6 46% of the rms force at 600 K isn't harmonic, so its values at that temperature and above are rough.
For Cl in S6 51% of the rms force isn't harmonic at 300 K, so that element's motion is rough from there.
No separate long-range electric term is added to the phonons, so the splitting of longitudinal from transverse optical modes is missing at Γ and rough near it.

Wall time and hardware
The phonons, the pair distributions and the neutron spectra together, in the learned potential, for S6 (22 atoms in the cell): 17 s on one H100 and 20 CPU cores, both shared with up to five other calculations.
